# Tests for magnetic moments: MnAsTe4F

The nominal charges in MnAsTe4F are Mn +4, As +5, Te -2 and F -1.

Our DFT code, spin-polarised r²SCAN+U with U in eV of Mn 3.02, polymorph S10 (state S20), seeded moments: free atoms (some lines and columns)
Crystal: 28 atoms, lattice volume = 733.398 Å³
Starting moments: Σ|m| = 12 μB on 4 of 28 sites
SCF iter   1: F=-148935.803638 eV  dr2=1.50e3  M=1.973 μB ∫|m|=4.883 μB
SCF iter   2: F=-149389.774919 eV  dr2=9.66e2  M=4.423 μB ∫|m|=5.315 μB
SCF iter   9: F=-150233.850211 eV  dr2=3.45e-1  M=19.786 μB ∫|m|=20.446 μB
SCF iter  17: F=-150234.091424 eV  dr2=2.53e-5  M=19.781 μB ∫|m|=20.402 μB
SCF converged after 17 iterations
Magnetization: 19.7810 μB (211.8905 up, 192.1095 down)
Absolute magnetization: 20.4160 μB (∫|ρ↑−ρ↓|, with the PAW one-centre terms)
E sigma→0 (E₀):  -150234.086076 eV

Our DFT code, spin-polarised r²SCAN+U with U in eV of Mn 3.02, polymorph S10 (state S20), seeded moments: nominal charges (some lines and columns)
Crystal: 28 atoms, lattice volume = 733.398 Å³
Starting moments: Σ|m| = 11.4 μB on 4 of 28 sites
SCF iter   1: dr2=1.43e3  M=2.412 μB ∫|m|=5.442 μB
SCF iter   2: dr2=7.56e2  M=6.648 μB ∫|m|=7.364 μB
SCF iter  10: F=-150233.748821 eV  dr2=1.12e-1  M=19.679 μB ∫|m|=20.459 μB
SCF iter  18: F=-150234.091430 eV  dr2=1.85e-5  M=19.779 μB ∫|m|=20.404 μB
SCF converged after 18 iterations
Magnetization: 19.7792 μB (211.8896 up, 192.1104 down)
Absolute magnetization: 20.4180 μB (∫|ρ↑−ρ↓|, with the PAW one-centre terms)
E sigma→0 (E₀):  -150234.086066 eV

Our DFT code, spin-polarised r²SCAN+U with U in eV of Mn 3.02, polymorph S10 (state S20), seeded moments: last state (some lines and columns)
Crystal: 28 atoms, lattice volume = 733.398 Å³
Starting moments: Σ|m| = 19.08 μB on 4 of 28 sites
SCF iter   1: dr2=1.19e3  M=12.291 μB ∫|m|=14.761 μB
SCF iter   2: dr2=5.10e1  M=19.993 μB ∫|m|=20.113 μB
SCF iter   7: dr2=2.33e-2  M=19.784 μB ∫|m|=20.410 μB
SCF iter  13: F=-150234.091428 eV  dr2=2.71e-5  M=19.780 μB ∫|m|=20.402 μB
SCF converged after 13 iterations
Magnetization: 19.7804 μB (211.8902 up, 192.1098 down)
Absolute magnetization: 20.4157 μB (∫|ρ↑−ρ↓|, with the PAW one-centre terms)
E sigma→0 (E₀):  -150234.086086 eV

Our DFT code, spin-polarised r²SCAN+U with U in eV of Mn 2.93, polymorph S15, seeded moments: free atoms (some lines and columns)
Crystal: 14 atoms, lattice volume = 372.741 Å³
Starting moments: Σ|m| = 6 μB on 2 of 14 sites
SCF iter   1: F=-74467.372110 eV  dr2=7.48e2  M=1.294 μB ∫|m|=3.039 μB
SCF iter   2: F=-74576.740149 eV  dr2=5.95e2  M=1.762 μB ∫|m|=2.470 μB
SCF iter   8: F=-75117.089891 eV  dr2=2.35e-2  M=10.000 μB ∫|m|=10.165 μB
SCF iter  14: F=-75117.097936 eV  dr2=3.61e-6  M=10.000 μB ∫|m|=10.154 μB
SCF converged after 14 iterations
Magnetization: 10.0000 μB (106.0000 up, 96.0000 down)
Absolute magnetization: 10.1585 μB (∫|ρ↑−ρ↓|, with the PAW one-centre terms)
E sigma→0 (E₀):  -75117.097936 eV

Our DFT code, spin-polarised r²SCAN+U with U in eV of Mn 2.93, polymorph S15, seeded moments: nominal charges (some lines and columns)
Crystal: 14 atoms, lattice volume = 372.741 Å³
Starting moments: Σ|m| = 5.7 μB on 2 of 14 sites
SCF iter   1: dr2=7.21e2  M=1.613 μB ∫|m|=3.402 μB
SCF iter   2: dr2=1.99e2  M=5.490 μB ∫|m|=5.964 μB
SCF iter   9: dr2=1.58e-3  M=10.000 μB ∫|m|=10.181 μB
SCF iter  17: F=-75117.097937 eV  dr2=3.40e-6  M=10.000 μB ∫|m|=10.154 μB
SCF converged after 17 iterations
Magnetization: 10.0000 μB (106.0000 up, 96.0000 down)
Absolute magnetization: 10.1585 μB (∫|ρ↑−ρ↓|, with the PAW one-centre terms)
E sigma→0 (E₀):  -75117.097937 eV

Our DFT code, spin-polarised r²SCAN+U with U in eV of Mn 2.93, polymorph S15, seeded moments: last state (some lines and columns)
Crystal: 14 atoms, lattice volume = 372.741 Å³
Starting moments: Σ|m| = 9.54 μB on 2 of 14 sites
SCF iter   1: dr2=6.77e2  M=6.655 μB ∫|m|=7.989 μB
SCF iter   2: dr2=2.39e1  M=10.000 μB ∫|m|=10.062 μB
SCF iter   7: dr2=2.13e-2  M=10.000 μB ∫|m|=10.165 μB
SCF iter  13: F=-75117.097934 eV  dr2=8.95e-6  M=10.000 μB ∫|m|=10.153 μB
SCF converged after 13 iterations
Magnetization: 10.0000 μB (106.0000 up, 96.0000 down)
Absolute magnetization: 10.1583 μB (∫|ρ↑−ρ↓|, with the PAW one-centre terms)
E sigma→0 (E₀):  -75117.097934 eV

Our DFT code, spin-polarised r²SCAN+U with U in eV of Mn 2.98, polymorph S26, seeded moments: free atoms (some lines and columns)
Crystal: 14 atoms, lattice volume = 383.580 Å³
Starting moments: Σ|m| = 6 μB on 2 of 14 sites
SCF iter   1: F=-74463.204963 eV  dr2=7.52e2  M=1.220 μB ∫|m|=2.997 μB
SCF iter   2: F=-74630.057974 eV  dr2=5.35e2  M=2.355 μB ∫|m|=3.175 μB
SCF iter  10: F=-75116.438014 eV  dr2=8.97e-1  M=10.000 μB ∫|m|=10.267 μB
SCF iter  19: F=-75117.063200 eV  dr2=5.65e-6  M=10.000 μB ∫|m|=10.199 μB
SCF converged after 19 iterations
Magnetization: 10.0000 μB (106.0000 up, 96.0000 down)
Absolute magnetization: 10.2046 μB (∫|ρ↑−ρ↓|, with the PAW one-centre terms)
E sigma→0 (E₀):  -75117.063200 eV

Our DFT code, spin-polarised r²SCAN+U with U in eV of Mn 2.98, polymorph S26, seeded moments: nominal charges (some lines and columns)
Crystal: 14 atoms, lattice volume = 383.580 Å³
Starting moments: Σ|m| = 5.7 μB on 2 of 14 sites
SCF iter   1: dr2=7.18e2  M=2.215 μB ∫|m|=3.566 μB
SCF iter   2: dr2=3.60e2  M=4.057 μB ∫|m|=4.509 μB
SCF iter  11: F=-75116.399058 eV  dr2=9.07e-1  M=10.000 μB ∫|m|=10.263 μB
SCF iter  21: F=-75117.063202 eV  dr2=3.61e-6  M=10.000 μB ∫|m|=10.198 μB
SCF converged after 21 iterations
Magnetization: 10.0000 μB (106.0000 up, 96.0000 down)
Absolute magnetization: 10.2043 μB (∫|ρ↑−ρ↓|, with the PAW one-centre terms)
E sigma→0 (E₀):  -75117.063202 eV

Our DFT code, spin-polarised r²SCAN+U with U in eV of Mn 2.98, polymorph S26, seeded moments: last state (some lines and columns)
Crystal: 14 atoms, lattice volume = 383.580 Å³
Starting moments: Σ|m| = 9.53 μB on 2 of 14 sites
SCF iter   1: dr2=6.87e2  M=6.624 μB ∫|m|=7.899 μB
SCF iter   2: dr2=2.41e1  M=10.000 μB ∫|m|=10.065 μB
SCF iter   7: dr2=1.92e-2  M=10.000 μB ∫|m|=10.212 μB
SCF iter  13: F=-75117.063200 eV  dr2=7.15e-6  M=10.000 μB ∫|m|=10.198 μB
SCF converged after 13 iterations
Magnetization: 10.0000 μB (106.0000 up, 96.0000 down)
Absolute magnetization: 10.2044 μB (∫|ρ↑−ρ↓|, with the PAW one-centre terms)
E sigma→0 (E₀):  -75117.063200 eV

Our DFT code, spin-polarised r²SCAN+U with U in eV of Mn 2.75, polymorph S4 (state S3), seeded moments: free atoms (some lines and columns)
Crystal: 14 atoms, lattice volume = 371.252 Å³
Starting moments: Σ|m| = 6 μB on 2 of 14 sites
SCF iter   1: F=-74499.748510 eV  dr2=7.14e2  M=1.019 μB ∫|m|=2.399 μB
SCF iter   2: F=-74676.050616 eV  dr2=4.93e2  M=2.405 μB ∫|m|=2.933 μB
SCF iter  10: F=-75116.988086 eV  dr2=7.98e-1  M=9.999 μB ∫|m|=10.126 μB
SCF iter  19: F=-75117.532323 eV  dr2=2.73e-6  M=10.000 μB ∫|m|=10.095 μB
SCF converged after 19 iterations
Magnetization: 10.0000 μB (106.0000 up, 96.0000 down)
Absolute magnetization: 10.0985 μB (∫|ρ↑−ρ↓|, with the PAW one-centre terms)
E sigma→0 (E₀):  -75117.532322 eV

Our DFT code, spin-polarised r²SCAN+U with U in eV of Mn 2.75, polymorph S4 (state S3), seeded moments: nominal charges (some lines and columns)
Crystal: 14 atoms, lattice volume = 371.252 Å³
Starting moments: Σ|m| = 5.7 μB on 2 of 14 sites
SCF iter   1: dr2=6.78e2  M=1.616 μB ∫|m|=2.734 μB
SCF iter   2: dr2=3.92e2  M=3.536 μB ∫|m|=3.768 μB
SCF iter  11: F=-75117.208458 eV  dr2=4.89e-1  M=9.998 μB ∫|m|=10.113 μB
SCF iter  20: F=-75117.532322 eV  dr2=3.00e-6  M=10.000 μB ∫|m|=10.094 μB
SCF converged after 20 iterations
Magnetization: 10.0000 μB (106.0000 up, 96.0000 down)
Absolute magnetization: 10.0982 μB (∫|ρ↑−ρ↓|, with the PAW one-centre terms)
E sigma→0 (E₀):  -75117.532322 eV

Our DFT code, spin-polarised r²SCAN+U with U in eV of Mn 2.75, polymorph S4 (state S3), seeded moments: last state (some lines and columns)
Crystal: 14 atoms, lattice volume = 371.252 Å³
Starting moments: Σ|m| = 9.57 μB on 2 of 14 sites
SCF iter   1: dr2=5.35e2  M=5.265 μB ∫|m|=6.630 μB
SCF iter   2: dr2=2.06e1  M=9.832 μB ∫|m|=9.958 μB
SCF iter   7: dr2=9.69e-2  M=10.000 μB ∫|m|=10.104 μB
SCF iter  13: F=-75117.532320 eV  dr2=9.94e-6  M=10.000 μB ∫|m|=10.094 μB
SCF converged after 13 iterations
Magnetization: 10.0000 μB (106.0000 up, 96.0000 down)
Absolute magnetization: 10.0983 μB (∫|ρ↑−ρ↓|, with the PAW one-centre terms)
E sigma→0 (E₀):  -75117.532320 eV

Our DFT code, spin-polarised r²SCAN+U with U in eV of Mn 2.76, polymorph S5, seeded moments: free atoms (some lines and columns)
Crystal: 42 atoms, lattice volume = 1111.833 Å³
Starting moments: Σ|m| = 18 μB on 6 of 42 sites
SCF iter   1: F=-223505.329651 eV  dr2=2.13e3  M=3.445 μB ∫|m|=7.104 μB
SCF iter   2: F=-223963.682259 eV  dr2=1.55e3  M=6.468 μB ∫|m|=8.097 μB
SCF iter  10: F=-225350.436226 eV  dr2=2.24e0  M=29.925 μB ∫|m|=30.577 μB
SCF iter  19: F=-225351.983978 eV  dr2=1.66e-5  M=29.929 μB ∫|m|=30.424 μB
SCF converged after 19 iterations
Magnetization: 29.9289 μB (317.9644 up, 288.0356 down)
Absolute magnetization: 30.4393 μB (∫|ρ↑−ρ↓|, with the PAW one-centre terms)
E sigma→0 (E₀):  -225351.981625 eV

Our DFT code, spin-polarised r²SCAN+U with U in eV of Mn 2.76, polymorph S5, seeded moments: nominal charges (some lines and columns)
Crystal: 42 atoms, lattice volume = 1111.833 Å³
Starting moments: Σ|m| = 17.1 μB on 6 of 42 sites
SCF iter   1: dr2=2.05e3  M=4.273 μB ∫|m|=7.785 μB
SCF iter   2: dr2=1.34e3  M=8.907 μB ∫|m|=9.796 μB
SCF iter  10: F=-225351.708885 eV  dr2=3.80e-1  M=29.867 μB ∫|m|=30.348 μB
SCF iter  18: F=-225351.983974 eV  dr2=3.20e-5  M=29.930 μB ∫|m|=30.424 μB
SCF converged after 18 iterations
Magnetization: 29.9295 μB (317.9648 up, 288.0352 down)
Absolute magnetization: 30.4394 μB (∫|ρ↑−ρ↓|, with the PAW one-centre terms)
E sigma→0 (E₀):  -225351.981634 eV

Our DFT code, spin-polarised r²SCAN+U with U in eV of Mn 2.76, polymorph S5, seeded moments: last state (some lines and columns)
Crystal: 42 atoms, lattice volume = 1111.833 Å³
Starting moments: Σ|m| = 28.7 μB on 6 of 42 sites
SCF iter   1: dr2=1.62e3  M=16.795 μB ∫|m|=20.593 μB
SCF iter   2: dr2=6.02e1  M=29.783 μB ∫|m|=30.021 μB
SCF iter   8: dr2=2.54e-2  M=29.939 μB ∫|m|=30.466 μB
SCF iter  14: F=-225351.983979 eV  dr2=1.23e-5  M=29.928 μB ∫|m|=30.423 μB
SCF converged after 14 iterations
Magnetization: 29.9284 μB (317.9642 up, 288.0358 down)
Absolute magnetization: 30.4380 μB (∫|ρ↑−ρ↓|, with the PAW one-centre terms)
E sigma→0 (E₀):  -225351.981616 eV

Our DFT code, spin-polarised r²SCAN+U with U in eV of Mn 2.75, polymorph S6, seeded moments: free atoms (some lines and columns)
Crystal: 42 atoms, lattice volume = 1111.582 Å³
Starting moments: Σ|m| = 18 μB on 6 of 42 sites
SCF iter   1: F=-223495.985479 eV  dr2=2.14e3  M=3.076 μB ∫|m|=7.080 μB
SCF iter   2: F=-223956.856083 eV  dr2=1.56e3  M=6.418 μB ∫|m|=7.966 μB
SCF iter  11: F=-225350.943929 eV  dr2=1.41e0  M=30.000 μB ∫|m|=30.423 μB
SCF iter  20: F=-225351.908250 eV  dr2=1.01e-5  M=30.000 μB ∫|m|=30.323 μB
SCF converged after 20 iterations
Magnetization: 30.0000 μB (318.0000 up, 288.0000 down)
Absolute magnetization: 30.3349 μB (∫|ρ↑−ρ↓|, with the PAW one-centre terms)
E sigma→0 (E₀):  -225351.908246 eV

Our DFT code, spin-polarised r²SCAN+U with U in eV of Mn 2.75, polymorph S6, seeded moments: nominal charges (some lines and columns)
Crystal: 42 atoms, lattice volume = 1111.582 Å³
Starting moments: Σ|m| = 17.1 μB on 6 of 42 sites
SCF iter   1: dr2=2.06e3  M=3.983 μB ∫|m|=7.764 μB
SCF iter   2: dr2=1.33e3  M=8.530 μB ∫|m|=9.626 μB
SCF iter  11: F=-225350.904913 eV  dr2=1.50e0  M=30.000 μB ∫|m|=30.406 μB
SCF iter  20: F=-225351.908247 eV  dr2=1.73e-5  M=30.000 μB ∫|m|=30.322 μB
SCF converged after 20 iterations
Magnetization: 30.0000 μB (318.0000 up, 288.0000 down)
Absolute magnetization: 30.3339 μB (∫|ρ↑−ρ↓|, with the PAW one-centre terms)
E sigma→0 (E₀):  -225351.908242 eV

Our DFT code, spin-polarised r²SCAN+U with U in eV of Mn 2.75, polymorph S6, seeded moments: last state (some lines and columns)
Crystal: 42 atoms, lattice volume = 1111.582 Å³
Starting moments: Σ|m| = 28.7 μB on 6 of 42 sites
SCF iter   1: dr2=1.63e3  M=16.980 μB ∫|m|=20.567 μB
SCF iter   2: dr2=6.00e1  M=29.877 μB ∫|m|=30.102 μB
SCF iter   8: dr2=2.15e-2  M=30.000 μB ∫|m|=30.341 μB
SCF iter  14: F=-225351.908248 eV  dr2=1.33e-5  M=30.000 μB ∫|m|=30.323 μB
SCF converged after 14 iterations
Magnetization: 30.0000 μB (318.0000 up, 288.0000 down)
Absolute magnetization: 30.3342 μB (∫|ρ↑−ρ↓|, with the PAW one-centre terms)
E sigma→0 (E₀):  -225351.908244 eV

Our DFT code, spin-polarised r²SCAN+U with U in eV of Mn 2.83, polymorph S7, seeded moments: free atoms (some lines and columns)
Crystal: 14 atoms, lattice volume = 387.128 Å³
Starting moments: Σ|m| = 6 μB on 2 of 14 sites
SCF iter   1: F=-74439.323323 eV  dr2=7.79e2  M=1.002 μB ∫|m|=2.785 μB
SCF iter   2: F=-74559.553645 eV  dr2=6.16e2  M=1.534 μB ∫|m|=2.277 μB
SCF iter  11: F=-75117.208992 eV  dr2=3.73e-1  M=10.000 μB ∫|m|=10.195 μB
SCF iter  20: F=-75117.455613 eV  dr2=4.09e-6  M=10.000 μB ∫|m|=10.145 μB
SCF converged after 20 iterations
Magnetization: 10.0000 μB (106.0000 up, 96.0000 down)
Absolute magnetization: 10.1499 μB (∫|ρ↑−ρ↓|, with the PAW one-centre terms)
E sigma→0 (E₀):  -75117.455613 eV

Our DFT code, spin-polarised r²SCAN+U with U in eV of Mn 2.83, polymorph S7, seeded moments: nominal charges (some lines and columns)
Crystal: 14 atoms, lattice volume = 387.128 Å³
Starting moments: Σ|m| = 5.7 μB on 2 of 14 sites
SCF iter   1: dr2=7.53e2  M=1.174 μB ∫|m|=3.098 μB
SCF iter   2: dr2=4.93e2  M=2.935 μB ∫|m|=3.377 μB
SCF iter  11: F=-75117.153535 eV  dr2=4.41e-1  M=10.000 μB ∫|m|=10.159 μB
SCF iter  20: F=-75117.455613 eV  dr2=6.14e-6  M=10.000 μB ∫|m|=10.145 μB
SCF converged after 20 iterations
Magnetization: 10.0000 μB (106.0000 up, 96.0000 down)
Absolute magnetization: 10.1498 μB (∫|ρ↑−ρ↓|, with the PAW one-centre terms)
E sigma→0 (E₀):  -75117.455613 eV

Our DFT code, spin-polarised r²SCAN+U with U in eV of Mn 2.83, polymorph S7, seeded moments: last state (some lines and columns)
Crystal: 14 atoms, lattice volume = 387.128 Å³
Starting moments: Σ|m| = 9.57 μB on 2 of 14 sites
SCF iter   1: dr2=6.72e2  M=6.067 μB ∫|m|=7.640 μB
SCF iter   2: dr2=3.61e1  M=9.986 μB ∫|m|=10.030 μB
SCF iter   7: dr2=1.40e-2  M=10.000 μB ∫|m|=10.146 μB
SCF iter  13: F=-75117.455612 eV  dr2=1.17e-5  M=10.000 μB ∫|m|=10.145 μB
SCF converged after 13 iterations
Magnetization: 10.0000 μB (106.0000 up, 96.0000 down)
Absolute magnetization: 10.1499 μB (∫|ρ↑−ρ↓|, with the PAW one-centre terms)
E sigma→0 (E₀):  -75117.455612 eV
